# A search for spin spirals for S3: MnAsTe4F

Its self-consistent runs, the preliminary ones and those for corrections included. Energies and band edges depend on the cutoff and k-points, and different programs and functionals share no zero
| Program | Functional | Cutoff (eV) | Cell | Å³/atom | k-points | Energy (eV) | Pressure (GPa) | Largest force (eV/Å) |
| --- | --- | --- | --- | --- | --- | --- | --- | --- |
| Our DFT code | r2scan+rvv10 (spin) | 500 | Mn4As4Te16F4 | 26.520 | 62 | −150194.63201 | −0.280 | 0.0456 |
| Our DFT code | r2scan+rvv10 (spin) | 500 | Mn2As2Te8F2 | 26.520 | 100 | −75097.29791 | −0.247 | 0.0499 |
| Our DFT code | r2scan+rvv10 (spin) | 500 | Mn4As4Te16F4 | 26.520 | 62 | −150194.62954 | −0.278 | 0.0466 |
| Our DFT code | r2scan+rvv10 (spin) | 500 | Mn4As4Te16F4 | 26.520 | 50 | −150194.62978 | −0.278 | 0.0480 |
| Our DFT code | r2scan+rvv10 (spin) | 500 | Mn4As4Te16F4 | 26.520 | 50 | −150194.62674 | −0.274 | 0.0458 |
| Our DFT code | r2scan+rvv10 (spin) | 500 | Mn4As4Te16F4 | 26.520 | 52 | −150194.57965 | −0.228 | 0.0388 |
| Our DFT code | r2scan+rvv10 (spin) | 500 | Mn4As4Te16F4 | 26.520 | 50 | −150194.60515 | −0.251 | 0.0552 |
| Our DFT code | r2scan+rvv10 (spin) | 500 | Mn4As4Te16F4 | 26.520 | 52 | −150194.58766 | −0.236 | 0.0498 |
| Our DFT code | r2scan+rvv10 (spin) | 500 | Mn4As4Te16F4 | 26.520 | 50 | −150194.60185 | −0.250 | 0.0431 |
| Our DFT code | r2scan+rvv10 (spin) | 500 | Mn4As4Te16F4 | 26.520 | 61 | −150194.63156 | −0.281 | 0.0481 |
| Our DFT code | r2scan+rvv10 (spin) | 500 | Mn4As4Te16F4 | 26.520 | 62 | −150194.56252 | −0.203 | 0.0407 |
| Our DFT code | r2scan+rvv10 (spin) | 500 | Mn2As2Te8F2 | 26.520 | 100 | −75097.28076 | −0.202 | 0.0402 |
| Our DFT code | r2scan+rvv10 (spin) | 500 | Mn4As4Te16F4 | 26.520 | 50 | −150194.56152 | −0.202 | 0.0402 |
| Our DFT code | r2scan+rvv10 (spin) | 500 | Mn4As4Te16F4 | 26.520 | 52 | −150194.56151 | −0.202 | 0.0402 |
| Our DFT code | r2scan+rvv10 (spin) | 500 | Mn4As4Te16F4 | 26.520 | 61 | −150194.56172 | −0.203 | 0.0402 |
